# A comparison of methods: Na8Li7Ga7Cu8Br30

The nominal charges in Na8Li7Ga7Cu8Br30 are Na +1, Li +1, Ga +1, Cu +1 and Br -1.

VASP's OUTCAR for polymorph F1, relaxed in r2SCAN+D3(BJ)
  FREE ENERGIE OF THE ION-ELECTRON SYSTEM (eV)
  ---------------------------------------------------
  free  energy   TOTEN  =      -694.64806869 eV
  energy  without entropy=     -694.64806869  energy(sigma->0) =     -694.64806869
 Edisp (eV)   -7.13278
  in kB      -1.14721    -1.12102    -0.91029     0.13459    -0.21920     0.03475
  external pressure =       -1.06 kB  Pullay stress =        0.00 kB
 VOLUME and BASIS-vectors are now :
 -----------------------------------------------------------------------------
  energy-cutoff  :      600.00
  volume of cell :     1471.15
      direct lattice vectors                 reciprocal lattice vectors
    10.731416910 -0.007157724 -0.005385115     0.093225569  0.037646992  0.032121276
    -4.719315452 11.683775075  0.003171669     0.000079339  0.085608792  0.044318174
    -1.590931981 -6.074451585 11.736780583     0.000042753 -0.000005861  0.085205002
  length of vectors
    10.731420648 12.600894746 13.310974610     0.105546573  0.096400062  0.085205013

VASP's OUTCAR for polymorph F1, relaxed in r2SCAN+D4
  FREE ENERGIE OF THE ION-ELECTRON SYSTEM (eV)
  ---------------------------------------------------
  free  energy   TOTEN  =      -692.23094379 eV
  energy  without entropy=     -692.23094379  energy(sigma->0) =     -692.23094379
  Edisp (eV):   -4.62177
  in kB      -2.07029    -2.02302    -1.77068     0.05013    -0.25370     0.00165
  external pressure =       -1.95 kB  Pullay stress =        0.00 kB
 VOLUME and BASIS-vectors are now :
 -----------------------------------------------------------------------------
  energy-cutoff  :      600.00
  volume of cell :     1495.05
      direct lattice vectors                 reciprocal lattice vectors
    10.810767142 -0.007842283 -0.022625532     0.092594818  0.037523316  0.032120622
    -4.754897882 11.727662669  0.006790237     0.000154230  0.085305466  0.044125082
    -1.621149644 -6.100997578 11.800509942     0.000177447  0.000022858  0.084778296
  length of vectors
    10.810793663 12.654926774 13.382911959     0.104945385  0.096042018  0.084778485

VASP's OUTCAR for polymorph F1, relaxed in r2SCAN+rVV10
  FREE ENERGIE OF THE ION-ELECTRON SYSTEM (eV)
  ---------------------------------------------------
  free  energy   TOTEN  =      -672.22300968 eV
  energy  without entropy=     -672.22300968  energy(sigma->0) =     -672.22300968
  in kB      -1.69773    -1.66104    -1.35269     0.06644    -0.27993     0.03469
  external pressure =       -1.57 kB  Pullay stress =        0.00 kB
 VOLUME and BASIS-vectors are now :
 -----------------------------------------------------------------------------
  energy-cutoff  :      600.00
  volume of cell :     1471.67
      direct lattice vectors                 reciprocal lattice vectors
    10.735803349  0.035350171 -0.048496450     0.093164553  0.037891074  0.031667784
    -4.751863873 11.659296957  0.029114304    -0.000081542  0.085624455  0.044362434
    -1.516698732 -6.086224912 11.744306307     0.000384912 -0.000055798  0.085168435
  length of vectors
    10.735971083 12.590483051 13.314324593     0.105442951  0.096434327  0.085169324

VASP's OUTCAR for polymorph S4, relaxed in r2SCAN+D3(BJ)
  FREE ENERGIE OF THE ION-ELECTRON SYSTEM (eV)
  ---------------------------------------------------
  free  energy   TOTEN  =      -694.78005437 eV
  energy  without entropy=     -694.78005437  energy(sigma->0) =     -694.78005437
 Edisp (eV)   -7.25667
  in kB       0.41385     0.27127     0.29442     0.09495    -0.05246     0.04287
  external pressure =        0.33 kB  Pullay stress =        0.00 kB
 VOLUME and BASIS-vectors are now :
 -----------------------------------------------------------------------------
  energy-cutoff  :      600.00
  volume of cell :     1433.12
      direct lattice vectors                 reciprocal lattice vectors
    10.554099784 -0.004124471  0.004411922     0.094751978  0.035283822  0.028037058
    -4.340971087 11.626543976  0.038758903     0.000016083  0.085876712  0.041808243
    -1.336495529 -5.676546016 11.660490019    -0.000035904 -0.000298800  0.085610112
  length of vectors
    10.554101512 12.410562318 13.037500622     0.104923601  0.095513032  0.085610641

VASP's OUTCAR for polymorph S4, relaxed in r2SCAN+D4
  FREE ENERGIE OF THE ION-ELECTRON SYSTEM (eV)
  ---------------------------------------------------
  free  energy   TOTEN  =      -692.34502868 eV
  energy  without entropy=     -692.34502868  energy(sigma->0) =     -692.34502868
  Edisp (eV):   -4.71880
  in kB      -0.22148    -0.14363    -0.14759     0.05387     0.05618     0.05300
  external pressure =       -0.17 kB  Pullay stress =        0.00 kB
 VOLUME and BASIS-vectors are now :
 -----------------------------------------------------------------------------
  energy-cutoff  :      600.00
  volume of cell :     1453.68
      direct lattice vectors                 reciprocal lattice vectors
    10.612481635 -0.005468905  0.001720489     0.094242288  0.035239580  0.027999600
    -4.366437009 11.667767351  0.011992861     0.000037376  0.085677226  0.041796063
    -1.346181022 -5.724449353 11.735681014    -0.000013854 -0.000092721  0.085163406
  length of vectors
    10.612483184 12.458038005 13.126604001     0.104438567  0.095328377  0.085163458

VASP's OUTCAR for polymorph S4, relaxed in r2SCAN+rVV10
  FREE ENERGIE OF THE ION-ELECTRON SYSTEM (eV)
  ---------------------------------------------------
  free  energy   TOTEN  =      -672.40931365 eV
  energy  without entropy=     -672.40931365  energy(sigma->0) =     -672.40931365
  in kB      -2.16036    -2.31686    -2.24058     0.14485     0.06630     0.11047
  external pressure =       -2.24 kB  Pullay stress =        0.00 kB
 VOLUME and BASIS-vectors are now :
 -----------------------------------------------------------------------------
  energy-cutoff  :      600.00
  volume of cell :     1452.15
      direct lattice vectors                 reciprocal lattice vectors
    10.605360032  0.000000000  0.000000000     0.094291943  0.035237360  0.028051285
    -4.357498207 11.660265597 -0.000000000    -0.000000000  0.085761340  0.041886422
    -1.350137063 -5.735351280 11.742979965    -0.000000000  0.000000000  0.085157260
  length of vectors
    10.605360032 12.447874695 13.138291474     0.104496491  0.095443594  0.085157260

VASP's OUTCAR for polymorph S26, relaxed in r2SCAN+D3(BJ)
  FREE ENERGIE OF THE ION-ELECTRON SYSTEM (eV)
  ---------------------------------------------------
  free  energy   TOTEN  =      -693.93918064 eV
  energy  without entropy=     -693.93918064  energy(sigma->0) =     -693.93918064
 Edisp (eV)   -7.05439
  in kB      -1.53681    -1.16837    -1.74504    -0.02461    -0.03708     0.13151
  external pressure =       -1.48 kB  Pullay stress =        0.00 kB
 VOLUME and BASIS-vectors are now :
 -----------------------------------------------------------------------------
  energy-cutoff  :      600.00
  volume of cell :     1487.04
      direct lattice vectors                 reciprocal lattice vectors
    10.611134036 -0.001106241  0.008817642     0.094200917  0.008850450  0.048905540
    -1.229213984 13.080749764  0.000461290    -0.000026771  0.076444227  0.041807199
    -5.009139081 -5.858315525 10.708689180    -0.000077565 -0.000010580  0.093340041
  length of vectors
    10.611137758 13.138378196 13.194216880     0.106507723  0.087129573  0.093340073

VASP's OUTCAR for polymorph S26, relaxed in r2SCAN+D4
  FREE ENERGIE OF THE ION-ELECTRON SYSTEM (eV)
  ---------------------------------------------------
  free  energy   TOTEN  =      -691.54632749 eV
  energy  without entropy=     -691.54632749  energy(sigma->0) =     -691.54632749
  Edisp (eV):   -4.58268
  in kB      -1.22300    -0.89836    -1.38983     0.01661    -0.02396     0.10920
  external pressure =       -1.17 kB  Pullay stress =        0.00 kB
 VOLUME and BASIS-vectors are now :
 -----------------------------------------------------------------------------
  energy-cutoff  :      600.00
  volume of cell :     1501.47
      direct lattice vectors                 reciprocal lattice vectors
    10.654746863 -0.000999847 -0.007718274     0.093891061  0.008877347  0.048794368
    -1.234129523 13.082998664 -0.005504550     0.000037330  0.076456112  0.041628582
    -5.046571298 -5.865856879 10.777907348     0.000067256  0.000045405  0.092838593
  length of vectors
    10.654749705 13.141079104 13.267985739     0.106184881  0.087054451  0.092838629

VASP's OUTCAR for polymorph S26, relaxed in r2SCAN+rVV10
  FREE ENERGIE OF THE ION-ELECTRON SYSTEM (eV)
  ---------------------------------------------------
  free  energy   TOTEN  =      -671.54139935 eV
  energy  without entropy=     -671.54139935  energy(sigma->0) =     -671.54139935
  in kB      -1.63097    -1.35567    -1.80273    -0.01185    -0.06769     0.08018
  external pressure =       -1.60 kB  Pullay stress =        0.00 kB
 VOLUME and BASIS-vectors are now :
 -----------------------------------------------------------------------------
  energy-cutoff  :      600.00
  volume of cell :     1485.48
      direct lattice vectors                 reciprocal lattice vectors
    10.599379104  0.020898741  0.013572244     0.094264175  0.009264453  0.048971775
    -1.252160018 13.053544157 -0.059220155    -0.000204386  0.076775746  0.041396617
    -5.015457721 -5.811524343 10.753512270    -0.000120098  0.000411115  0.093159038
  length of vectors
    10.599408397 13.113597020 13.212367596     0.106629262  0.087225208  0.093160022

VASP's OUTCAR for polymorph F1-3, relaxed in r2SCAN+D3(BJ)
  FREE ENERGIE OF THE ION-ELECTRON SYSTEM (eV)
  ---------------------------------------------------
  free  energy   TOTEN  =      -694.79750742 eV
  energy  without entropy=     -694.79750742  energy(sigma->0) =     -694.79750742
 Edisp (eV)   -7.08121
  in kB       0.38982     0.48285     0.69829     0.12022    -0.24906    -0.06756
  external pressure =        0.52 kB  Pullay stress =        0.00 kB
 VOLUME and BASIS-vectors are now :
 -----------------------------------------------------------------------------
  energy-cutoff  :      600.00
  volume of cell :     1476.22
      direct lattice vectors                 reciprocal lattice vectors
    10.761867302  0.000307066 -0.003534353     0.092930398  0.038284042  0.032923433
    -4.790253641 11.625484420  0.002722831     0.000012506  0.086012405  0.045551209
    -1.606037293 -6.248365870 11.798963608     0.000027834 -0.000008381  0.084752557
  length of vectors
    10.761867887 12.573719631 13.447563871     0.105762371  0.097329578  0.084752562

VASP's OUTCAR for polymorph F1-3, relaxed in r2SCAN+D4
  FREE ENERGIE OF THE ION-ELECTRON SYSTEM (eV)
  ---------------------------------------------------
  free  energy   TOTEN  =      -692.38100215 eV
  energy  without entropy=     -692.38100215  energy(sigma->0) =     -692.38100215
  Edisp (eV):   -4.61943
  in kB      -1.27253    -1.31898    -1.04758     0.15439    -0.20421    -0.00581
  external pressure =       -1.21 kB  Pullay stress =        0.00 kB
 VOLUME and BASIS-vectors are now :
 -----------------------------------------------------------------------------
  energy-cutoff  :      600.00
  volume of cell :     1487.89
      direct lattice vectors                 reciprocal lattice vectors
    10.790780074 -0.005965707 -0.001943531     0.092698767  0.038255223  0.032822807
    -4.809899704 11.655356593 -0.000197929     0.000055630  0.085821190  0.045437263
    -1.604954610 -6.264235110 11.833753994     0.000015225  0.000007718  0.084510189
  length of vectors
    10.790781898 12.608825184 13.485334790     0.105517109  0.097107284  0.084510191

VASP's OUTCAR for polymorph F1-3, relaxed in r2SCAN+rVV10
  FREE ENERGIE OF THE ION-ELECTRON SYSTEM (eV)
  ---------------------------------------------------
  free  energy   TOTEN  =      -672.40479701 eV
  energy  without entropy=     -672.40479701  energy(sigma->0) =     -672.40479701
  in kB      -2.07128    -1.86161    -1.74004     0.05032    -0.21420     0.00462
  external pressure =       -1.89 kB  Pullay stress =        0.00 kB
 VOLUME and BASIS-vectors are now :
 -----------------------------------------------------------------------------
  energy-cutoff  :      600.00
  volume of cell :     1470.95
      direct lattice vectors                 reciprocal lattice vectors
    10.748974750  0.037229444 -0.054222622     0.093060897  0.038777649  0.032327896
    -4.825268550 11.594293340 -0.017186963    -0.000070323  0.086287218  0.045304332
    -1.519029696 -6.204944757 11.815660363     0.000426959  0.000303465  0.084847695
  length of vectors
    10.749175983 12.558309998 13.431999868     0.105873176  0.097457536  0.084849312

VASP's OUTCAR for polymorph S8, relaxed in r2SCAN+D3(BJ)
  FREE ENERGIE OF THE ION-ELECTRON SYSTEM (eV)
  ---------------------------------------------------
  free  energy   TOTEN  =      -694.76000748 eV
  energy  without entropy=     -694.76000748  energy(sigma->0) =     -694.76000748
 Edisp (eV)   -7.19872
  in kB      -0.57125    -0.67205    -0.68263     0.06166    -0.00911     0.04198
  external pressure =       -0.64 kB  Pullay stress =        0.00 kB
 VOLUME and BASIS-vectors are now :
 -----------------------------------------------------------------------------
  energy-cutoff  :      600.00
  volume of cell :     1456.60
      direct lattice vectors                 reciprocal lattice vectors
    10.648471074  0.029851106 -0.013254911     0.093850031  0.034726989  0.029873965
    -4.298418746 11.621486834 -0.005774898    -0.000189178  0.085998258  0.041696574
    -1.633011187 -5.708230806 11.765690232     0.000105636  0.000081333  0.085047010
  length of vectors
    10.648521165 12.390939969 13.178850144     0.104432973  0.095573744  0.085047114

VASP's OUTCAR for polymorph S8, relaxed in r2SCAN+D4
  FREE ENERGIE OF THE ION-ELECTRON SYSTEM (eV)
  ---------------------------------------------------
  free  energy   TOTEN  =      -692.31387336 eV
  energy  without entropy=     -692.31387336  energy(sigma->0) =     -692.31387336
  Edisp (eV):   -4.64861
  in kB      -2.14807    -2.13537    -2.27048     0.14310    -0.09379     0.03371
  external pressure =       -2.18 kB  Pullay stress =        0.00 kB
 VOLUME and BASIS-vectors are now :
 -----------------------------------------------------------------------------
  energy-cutoff  :      600.00
  volume of cell :     1475.87
      direct lattice vectors                 reciprocal lattice vectors
    10.679966107 -0.001970840 -0.004577393     0.093652398  0.034769770  0.029691153
    -4.346101576 11.713095910 -0.008043378     0.000033568  0.085415508  0.041543764
    -1.611087273 -5.740661531 11.804313284     0.000036339  0.000071684  0.084754618
  length of vectors
    10.679967269 12.493409439 13.224696939     0.104217432  0.094982601  0.084754656

VASP's OUTCAR for polymorph S8, relaxed in r2SCAN+rVV10
  FREE ENERGIE OF THE ION-ELECTRON SYSTEM (eV)
  ---------------------------------------------------
  free  energy   TOTEN  =      -672.35181499 eV
  energy  without entropy=     -672.35181499  energy(sigma->0) =     -672.35181499
  in kB      -3.78602    -3.76461    -3.82455     0.06626    -0.08517     0.10936
  external pressure =       -3.79 kB  Pullay stress =        0.00 kB
 VOLUME and BASIS-vectors are now :
 -----------------------------------------------------------------------------
  energy-cutoff  :      600.00
  volume of cell :     1468.09
      direct lattice vectors                 reciprocal lattice vectors
    10.658883001  0.023563461  0.000328036     0.093740222  0.034977962  0.029701853
    -4.361189263 11.671117562  0.019761284    -0.000190384  0.085539948  0.041642604
    -1.591591097 -5.739129704 11.781728173    -0.000002291 -0.000144449  0.084806518
  length of vectors
    10.658909052 12.459347794 13.201510925     0.104368995  0.095137928  0.084806641

VASP's OUTCAR for polymorph S44, relaxed in r2SCAN+D3(BJ)
  FREE ENERGIE OF THE ION-ELECTRON SYSTEM (eV)
  ---------------------------------------------------
  free  energy   TOTEN  =      -693.98706798 eV
  energy  without entropy=     -693.98706798  energy(sigma->0) =     -693.98706798
 Edisp (eV)   -7.05758
  in kB      -2.09521    -1.59969    -1.94650     0.04517    -0.03299     0.07067
  external pressure =       -1.88 kB  Pullay stress =        0.00 kB
 VOLUME and BASIS-vectors are now :
 -----------------------------------------------------------------------------
  energy-cutoff  :      600.00
  volume of cell :     1483.46
      direct lattice vectors                 reciprocal lattice vectors
    10.608489573 -0.004767617  0.009510559     0.094224478  0.008921252  0.048697073
    -1.230441873 13.051384935 -0.010204873    -0.000003510  0.076652997  0.042341574
    -4.977055339 -5.918675611 10.714451780    -0.000083641  0.000065089  0.093328989
  length of vectors
    10.608494907 13.109261614 13.213677678     0.106438931  0.087569920  0.093329049

VASP's OUTCAR for polymorph S44, relaxed in r2SCAN+D4
  FREE ENERGIE OF THE ION-ELECTRON SYSTEM (eV)
  ---------------------------------------------------
  free  energy   TOTEN  =      -691.59217874 eV
  energy  without entropy=     -691.59217874  energy(sigma->0) =     -691.59217874
  Edisp (eV):   -4.60650
  in kB      -0.38017     0.03837    -0.51253     0.01974    -0.04224     0.15863
  external pressure =       -0.28 kB  Pullay stress =        0.00 kB
 VOLUME and BASIS-vectors are now :
 -----------------------------------------------------------------------------
  energy-cutoff  :      600.00
  volume of cell :     1492.87
      direct lattice vectors                 reciprocal lattice vectors
    10.644085809  0.002064349  0.003225643     0.093932437  0.008851363  0.048611524
    -1.226158501 13.051887826 -0.007219358    -0.000027654  0.076638017  0.042206810
    -5.003949494 -5.920615099 10.747218800    -0.000028211  0.000048824  0.093061091
  length of vectors
    10.644086498 13.109358970 13.251260530     0.106135431  0.087491721  0.093061108

VASP's OUTCAR for polymorph S44, relaxed in r2SCAN+rVV10
  FREE ENERGIE OF THE ION-ELECTRON SYSTEM (eV)
  ---------------------------------------------------
  free  energy   TOTEN  =      -671.59614865 eV
  energy  without entropy=     -671.59614865  energy(sigma->0) =     -671.59614865
  in kB      -2.16919    -1.75023    -2.17755     0.04129    -0.06225     0.09001
  external pressure =       -2.03 kB  Pullay stress =        0.00 kB
 VOLUME and BASIS-vectors are now :
 -----------------------------------------------------------------------------
  energy-cutoff  :      600.00
  volume of cell :     1488.61
      direct lattice vectors                 reciprocal lattice vectors
    10.624741833  0.014889703  0.016280681     0.094032310  0.009176334  0.048791168
    -1.244669979 13.049645702 -0.055516369    -0.000171813  0.076792270  0.041893302
    -5.005223164 -5.876577248 10.751497728    -0.000143278  0.000382629  0.093152734
  length of vectors
    10.624764740 13.108986932 13.235600571     0.106333712  0.087476460  0.093153630

VASP's OUTCAR for polymorph F1-10, relaxed in r2SCAN+D3(BJ)
  FREE ENERGIE OF THE ION-ELECTRON SYSTEM (eV)
  ---------------------------------------------------
  free  energy   TOTEN  =      -694.74923073 eV
  energy  without entropy=     -694.74923073  energy(sigma->0) =     -694.74923073
 Edisp (eV)   -7.13194
  in kB      -2.07789    -2.05521    -1.80602     0.08140    -0.24508     0.00114
  external pressure =       -1.98 kB  Pullay stress =        0.00 kB
 VOLUME and BASIS-vectors are now :
 -----------------------------------------------------------------------------
  energy-cutoff  :      600.00
  volume of cell :     1471.14
      direct lattice vectors                 reciprocal lattice vectors
    10.663102980 -0.006926979 -0.007995331     0.093829935  0.037564024  0.032275138
    -4.680774969 11.684323178  0.008880269     0.000089728  0.085586112  0.045517307
    -1.548358915 -6.278803651 11.809075659     0.000063460 -0.000038927  0.084668256
  length of vectors
    10.663108227 12.587022734 13.463842637     0.106098054  0.096937175  0.084668289

VASP's OUTCAR for polymorph F1-10, relaxed in r2SCAN+D4
  FREE ENERGIE OF THE ION-ELECTRON SYSTEM (eV)
  ---------------------------------------------------
  free  energy   TOTEN  =      -692.33510537 eV
  energy  without entropy=     -692.33510537  energy(sigma->0) =     -692.33510537
  Edisp (eV):   -4.64153
  in kB      -2.27854    -2.27416    -2.27558     0.00464    -0.01780     0.00848
  external pressure =       -2.28 kB  Pullay stress =        0.00 kB
 VOLUME and BASIS-vectors are now :
 -----------------------------------------------------------------------------
  energy-cutoff  :      600.00
  volume of cell :     1493.69
      direct lattice vectors                 reciprocal lattice vectors
    10.709570590  0.005557053 -0.000541199     0.093356551  0.037583503  0.032191501
    -4.713256364 11.717743818 -0.011819972    -0.000042010  0.085369410  0.045252576
    -1.564518654 -6.312296103 11.906753469     0.000004202  0.000086455  0.084032336
  length of vectors
    10.709572045 12.630140357 13.567003313     0.105661052  0.096621600  0.084032380

VASP's OUTCAR for polymorph F1-10, relaxed in r2SCAN+rVV10
  FREE ENERGIE OF THE ION-ELECTRON SYSTEM (eV)
  ---------------------------------------------------
  free  energy   TOTEN  =      -672.32805516 eV
  energy  without entropy=     -672.32805516  energy(sigma->0) =     -672.32805516
  in kB      -2.60881    -2.60770    -2.37370     0.08749    -0.22953     0.00643
  external pressure =       -2.53 kB  Pullay stress =        0.00 kB
 VOLUME and BASIS-vectors are now :
 -----------------------------------------------------------------------------
  energy-cutoff  :      600.00
  volume of cell :     1475.16
      direct lattice vectors                 reciprocal lattice vectors
    10.674151432 -0.031897380 -0.065437932     0.093989955  0.037047314  0.031805670
    -4.642737488 11.703114154  0.088089509     0.000536611  0.085314390  0.045945266
    -1.491879746 -6.345154003 11.799550947     0.000517243 -0.000431457  0.084582371
  length of vectors
    10.674399672 12.590697044 13.480210943     0.105916078  0.096900983  0.084585053

VASP's OUTCAR for polymorph F1-18, relaxed in r2SCAN+D3(BJ)
  FREE ENERGIE OF THE ION-ELECTRON SYSTEM (eV)
  ---------------------------------------------------
  free  energy   TOTEN  =      -694.53248822 eV
  energy  without entropy=     -694.53248822  energy(sigma->0) =     -694.53248822
 Edisp (eV)   -7.13320
  in kB      -2.33065    -2.22152    -1.93933     0.13761    -0.29154     0.05020
  external pressure =       -2.16 kB  Pullay stress =        0.00 kB
 VOLUME and BASIS-vectors are now :
 -----------------------------------------------------------------------------
  energy-cutoff  :      600.00
  volume of cell :     1477.09
      direct lattice vectors                 reciprocal lattice vectors
    10.669746473 -0.012503114 -0.000591187     0.093770076  0.038703101  0.032179267
    -4.871473088 11.784639348  0.021638543     0.000101928  0.084814170  0.045850562
    -1.410175934 -6.345770420 11.741513317     0.000004533 -0.000154356  0.085085019
  length of vectors
    10.669753815 12.751840762 13.420899127     0.106424914  0.096414355  0.085085159

VASP's OUTCAR for polymorph F1-18, relaxed in r2SCAN+D4
  FREE ENERGIE OF THE ION-ELECTRON SYSTEM (eV)
  ---------------------------------------------------
  free  energy   TOTEN  =      -692.07878530 eV
  energy  without entropy=     -692.07878530  energy(sigma->0) =     -692.07878530
  Edisp (eV):   -4.62130
  in kB      -1.40229    -1.33420    -1.01071     0.12145    -0.26856     0.05146
  external pressure =       -1.25 kB  Pullay stress =        0.00 kB
 VOLUME and BASIS-vectors are now :
 -----------------------------------------------------------------------------
  energy-cutoff  :      600.00
  volume of cell :     1482.69
      direct lattice vectors                 reciprocal lattice vectors
    10.681211364 -0.016527035 -0.009708010     0.093711676  0.038767209  0.032294152
    -4.881137205 11.799573907 -0.000526478     0.000173024  0.084822449  0.045966610
    -1.419338267 -6.378566116 11.775747248     0.000077264  0.000035752  0.084948980
  length of vectors
    10.681228562 12.769316547 13.467325275     0.106431607  0.096476977  0.084949022

VASP's OUTCAR for polymorph F1-18, relaxed in r2SCAN+rVV10
  FREE ENERGIE OF THE ION-ELECTRON SYSTEM (eV)
  ---------------------------------------------------
  free  energy   TOTEN  =      -672.11280465 eV
  energy  without entropy=     -672.11280465  energy(sigma->0) =     -672.11280465
  in kB      -1.67306    -1.61809    -1.25735     0.15150    -0.27216     0.02307
  external pressure =       -1.52 kB  Pullay stress =        0.00 kB
 VOLUME and BASIS-vectors are now :
 -----------------------------------------------------------------------------
  energy-cutoff  :      600.00
  volume of cell :     1469.38
      direct lattice vectors                 reciprocal lattice vectors
    10.649184597  0.027873213 -0.016985630     0.093853480  0.038898918  0.032219391
    -4.879057060 11.749400667  0.027235492    -0.000148586  0.084941855  0.046231974
    -1.378870156 -6.382731781 11.722540591     0.000136336 -0.000140986  0.085245012
  length of vectors
    10.649234621 12.722199323 13.418588070     0.106581849  0.096708512  0.085245238

VASP's OUTCAR for NaBr, relaxed in r2SCAN+D3(BJ)
  FREE ENERGIE OF THE ION-ELECTRON SYSTEM (eV)
  ---------------------------------------------------
  free  energy   TOTEN  =       -20.67510150 eV
  energy  without entropy=      -20.67510150  energy(sigma->0) =      -20.67510150
 Edisp (eV)   -0.22947
  in kB      -0.06311    -0.06311    -0.06311     0.00000    -0.00000    -0.00000
  external pressure =       -0.06 kB  Pullay stress =        0.00 kB
 VOLUME and BASIS-vectors are now :
 -----------------------------------------------------------------------------
  energy-cutoff  :      600.00
  volume of cell :       50.58
      direct lattice vectors                 reciprocal lattice vectors
    -0.000000000  2.935353221  2.935353221    -0.170337252  0.170337252  0.170337252
     2.935353221  0.000000000  2.935353221     0.170337252 -0.170337252  0.170337252
     2.935353221  2.935353221  0.000000000     0.170337252  0.170337252 -0.170337252
  length of vectors
     4.151216335  4.151216335  4.151216335     0.295032774  0.295032774  0.295032774

VASP's OUTCAR for NaBr, relaxed in r2SCAN+D4
  FREE ENERGIE OF THE ION-ELECTRON SYSTEM (eV)
  ---------------------------------------------------
  free  energy   TOTEN  =       -20.54300712 eV
  energy  without entropy=      -20.54300712  energy(sigma->0) =      -20.54300712
  Edisp (eV):   -0.09439
  in kB      -0.11087    -0.11087    -0.11087    -0.00000    -0.00000     0.00000
  external pressure =       -0.11 kB  Pullay stress =        0.00 kB
 VOLUME and BASIS-vectors are now :
 -----------------------------------------------------------------------------
  energy-cutoff  :      600.00
  volume of cell :       51.54
      direct lattice vectors                 reciprocal lattice vectors
     0.000000000  2.953784481  2.953784481    -0.169274368  0.169274368  0.169274368
     2.953784481  0.000000000  2.953784481     0.169274368 -0.169274368  0.169274368
     2.953784481  2.953784481  0.000000000     0.169274368  0.169274368 -0.169274368
  length of vectors
     4.177282073  4.177282073  4.177282073     0.293191805  0.293191805  0.293191805

VASP's OUTCAR for NaBr, relaxed in r2SCAN+rVV10
  FREE ENERGIE OF THE ION-ELECTRON SYSTEM (eV)
  ---------------------------------------------------
  free  energy   TOTEN  =       -19.97331767 eV
  energy  without entropy=      -19.97331767  energy(sigma->0) =      -19.97331767
  in kB      -0.07874    -0.07874    -0.07874     0.00000     0.00000    -0.00000
  external pressure =       -0.08 kB  Pullay stress =        0.00 kB
 VOLUME and BASIS-vectors are now :
 -----------------------------------------------------------------------------
  energy-cutoff  :      600.00
  volume of cell :       50.92
      direct lattice vectors                 reciprocal lattice vectors
     0.000000000  2.941884359  2.941884359    -0.169959094  0.169959094  0.169959094
     2.941884359  0.000000000  2.941884359     0.169959094 -0.169959094  0.169959094
     2.941884359  2.941884359  0.000000000     0.169959094  0.169959094 -0.169959094
  length of vectors
     4.160452760  4.160452760  4.160452760     0.294377786  0.294377786  0.294377786

VASP's OUTCAR for LiBr, relaxed in r2SCAN+D3(BJ)
  FREE ENERGIE OF THE ION-ELECTRON SYSTEM (eV)
  ---------------------------------------------------
  free  energy   TOTEN  =       -21.12540904 eV
  energy  without entropy=      -21.12540904  energy(sigma->0) =      -21.12540904
 Edisp (eV)   -0.23410
  in kB      -0.58435    -0.58435    -0.58435     0.00000    -0.00000     0.00000
  external pressure =       -0.58 kB  Pullay stress =        0.00 kB
 VOLUME and BASIS-vectors are now :
 -----------------------------------------------------------------------------
  energy-cutoff  :      600.00
  volume of cell :       39.93
      direct lattice vectors                 reciprocal lattice vectors
     0.000000000  2.712906722  2.712906722    -0.184304162  0.184304162  0.184304162
     2.712906722  0.000000000  2.712906722     0.184304162 -0.184304162  0.184304162
     2.712906722  2.712906722  0.000000000     0.184304162  0.184304162 -0.184304162
  length of vectors
     3.836629480  3.836629480  3.836629480     0.319224173  0.319224173  0.319224173

VASP's OUTCAR for LiBr, relaxed in r2SCAN+D4
  FREE ENERGIE OF THE ION-ELECTRON SYSTEM (eV)
  ---------------------------------------------------
  free  energy   TOTEN  =       -21.00332199 eV
  energy  without entropy=      -21.00332199  energy(sigma->0) =      -21.00332199
  Edisp (eV):   -0.10926
  in kB      -0.41125    -0.41125    -0.41125     0.00000    -0.00000     0.00000
  external pressure =       -0.41 kB  Pullay stress =        0.00 kB
 VOLUME and BASIS-vectors are now :
 -----------------------------------------------------------------------------
  energy-cutoff  :      600.00
  volume of cell :       40.62
      direct lattice vectors                 reciprocal lattice vectors
     0.000000000  2.728334331  2.728334331    -0.183261998  0.183261998  0.183261998
     2.728334331  0.000000000  2.728334331     0.183261998 -0.183261998  0.183261998
     2.728334331  2.728334331  0.000000000     0.183261998  0.183261998 -0.183261998
  length of vectors
     3.858447414  3.858447414  3.858447414     0.317419091  0.317419091  0.317419091

VASP's OUTCAR for LiBr, relaxed in r2SCAN+rVV10
  FREE ENERGIE OF THE ION-ELECTRON SYSTEM (eV)
  ---------------------------------------------------
  free  energy   TOTEN  =       -20.61835899 eV
  energy  without entropy=      -20.61835899  energy(sigma->0) =      -20.61835899
  in kB      -0.35017    -0.35017    -0.35017    -0.00000     0.00000    -0.00000
  external pressure =       -0.35 kB  Pullay stress =        0.00 kB
 VOLUME and BASIS-vectors are now :
 -----------------------------------------------------------------------------
  energy-cutoff  :      600.00
  volume of cell :       40.37
      direct lattice vectors                 reciprocal lattice vectors
     0.000000000  2.722821933  2.722821933    -0.183633015  0.183633015  0.183633015
     2.722821933  0.000000000  2.722821933     0.183633015 -0.183633015  0.183633015
     2.722821933  2.722821933 -0.000000000     0.183633015  0.183633015 -0.183633015
  length of vectors
     3.850651706  3.850651706  3.850651706     0.318061711  0.318061711  0.318061711

VASP's OUTCAR for GaCu3, relaxed in r2SCAN+D3(BJ)
  FREE ENERGIE OF THE ION-ELECTRON SYSTEM (eV)
  ---------------------------------------------------
  free  energy   TOTEN  =       -90.94932880 eV
  energy  without entropy=      -90.93217351  energy(sigma->0) =      -90.94075115
 Edisp (eV)   -2.09277
  in kB     -18.78299   -11.14252   -22.75711     0.00000     0.00000     0.00000
  external pressure =      -17.56 kB  Pullay stress =        0.00 kB
 VOLUME and BASIS-vectors are now :
 -----------------------------------------------------------------------------
  energy-cutoff  :      600.00
  volume of cell :       94.86
      direct lattice vectors                 reciprocal lattice vectors
    -4.164152844  0.000000000  0.000000000    -0.240144884  0.000000000  0.000000000
     0.000000000  0.000000000 -4.480478441     0.000000000  0.000000000 -0.223190450
     0.000000000 -5.084096734  0.000000000     0.000000000 -0.196691773  0.000000000
  length of vectors
     4.164152844  4.480478441  5.084096734     0.240144884  0.223190450  0.196691773

VASP's OUTCAR for GaCu3, relaxed in r2SCAN+D4
  FREE ENERGIE OF THE ION-ELECTRON SYSTEM (eV)
  ---------------------------------------------------
  free  energy   TOTEN  =       -90.48297826 eV
  energy  without entropy=      -90.46563053  energy(sigma->0) =      -90.47430440
  Edisp (eV):   -1.61548
  in kB     -16.78074    -9.29946   -20.81450     0.00000     0.00000     0.00000
  external pressure =      -15.63 kB  Pullay stress =        0.00 kB
 VOLUME and BASIS-vectors are now :
 -----------------------------------------------------------------------------
  energy-cutoff  :      600.00
  volume of cell :       95.53
      direct lattice vectors                 reciprocal lattice vectors
    -4.172644284  0.000000000  0.000000000    -0.239656183 -0.000000000 -0.000000000
     0.000000000  0.000000000 -4.492981852    -0.000000000 -0.000000000 -0.222569339
     0.000000000 -5.095710905  0.000000000    -0.000000000 -0.196243472 -0.000000000
  length of vectors
     4.172644284  4.492981852  5.095710905     0.239656183  0.222569339  0.196243472

VASP's OUTCAR for GaCu3, relaxed in r2SCAN+rVV10
  FREE ENERGIE OF THE ION-ELECTRON SYSTEM (eV)
  ---------------------------------------------------
  free  energy   TOTEN  =       -86.16283839 eV
  energy  without entropy=      -86.15128771  energy(sigma->0) =      -86.15706305
  in kB     -19.27994    -7.08006   -22.79421     0.00000     0.00000     0.00000
  external pressure =      -16.38 kB  Pullay stress =        0.00 kB
 VOLUME and BASIS-vectors are now :
 -----------------------------------------------------------------------------
  energy-cutoff  :      600.00
  volume of cell :       95.88
      direct lattice vectors                 reciprocal lattice vectors
    -4.171431191  0.000000000  0.000000000    -0.239725877 -0.000000000 -0.000000000
     0.000000000  0.000000000 -4.514440639    -0.000000000 -0.000000000 -0.221511385
     0.000000000 -5.091643220  0.000000000    -0.000000000 -0.196400250 -0.000000000
  length of vectors
     4.171431191  4.514440639  5.091643220     0.239725877  0.221511385  0.196400250

VASP's OUTCAR for NaGaBr4, relaxed in r2SCAN+D3(BJ)
  FREE ENERGIE OF THE ION-ELECTRON SYSTEM (eV)
  ---------------------------------------------------
  free  energy   TOTEN  =      -305.16804705 eV
  energy  without entropy=     -305.16804705  energy(sigma->0) =     -305.16804705
 Edisp (eV)   -2.35655
  in kB      -2.25380    -2.22611    -1.98746     0.00000     0.00000     0.15639
  external pressure =       -2.16 kB  Pullay stress =        0.00 kB
 VOLUME and BASIS-vectors are now :
 -----------------------------------------------------------------------------
  energy-cutoff  :      600.00
  volume of cell :      757.50
      direct lattice vectors                 reciprocal lattice vectors
     0.000000000 -7.032395493  0.000000000     0.000000000 -0.142199056  0.000000000
    -7.687342365 -0.000000000  0.008980904    -0.130089563 -0.000000000 -0.004788625
     0.515808096  0.000000000-14.012632970    -0.000083376 -0.000000000 -0.071367245
  length of vectors
     7.032395493  7.687347611 14.022123260     0.142199056  0.130177668  0.071367293

VASP's OUTCAR for NaGaBr4, relaxed in r2SCAN+D4
  FREE ENERGIE OF THE ION-ELECTRON SYSTEM (eV)
  ---------------------------------------------------
  free  energy   TOTEN  =      -304.57175263 eV
  energy  without entropy=     -304.57175263  energy(sigma->0) =     -304.57175263
  Edisp (eV):   -1.73751
  in kB      -1.97394    -1.78065    -1.78143     0.00000     0.00000     0.06266
  external pressure =       -1.85 kB  Pullay stress =        0.00 kB
 VOLUME and BASIS-vectors are now :
 -----------------------------------------------------------------------------
  energy-cutoff  :      600.00
  volume of cell :      768.87
      direct lattice vectors                 reciprocal lattice vectors
    -0.000000000 -7.082121101  0.000000000     0.000000000 -0.141200635  0.000000000
    -7.722305074 -0.000000000  0.011193157    -0.129501984  0.000000000 -0.004809148
     0.522102039  0.000000000-14.059297763    -0.000103102  0.000000000 -0.071131137
  length of vectors
     7.082121101  7.722313186 14.068988738     0.141200635  0.129591249  0.071131211

VASP's OUTCAR for NaGaBr4, relaxed in r2SCAN+rVV10
  FREE ENERGIE OF THE ION-ELECTRON SYSTEM (eV)
  ---------------------------------------------------
  free  energy   TOTEN  =      -296.13555370 eV
  energy  without entropy=     -296.13555370  energy(sigma->0) =     -296.13555370
  in kB      -0.97251    -1.26293    -0.95165     0.00000     0.00000    -0.13010
  external pressure =       -1.06 kB  Pullay stress =        0.00 kB
 VOLUME and BASIS-vectors are now :
 -----------------------------------------------------------------------------
  energy-cutoff  :      600.00
  volume of cell :      743.73
      direct lattice vectors                 reciprocal lattice vectors
     0.000000000 -6.963678614  0.000000000     0.000000000 -0.143602262  0.000000000
    -7.664249745 -0.000000000  0.018386884    -0.130486350 -0.000000000 -0.004349630
     0.464547567  0.000000000-13.936155727    -0.000172159 -0.000000000 -0.071761539
  length of vectors
     6.963678614  7.664271801 13.943896187     0.143602262  0.130558825  0.071761745

VASP's OUTCAR for GaCu5, relaxed in r2SCAN+D3(BJ)
  FREE ENERGIE OF THE ION-ELECTRON SYSTEM (eV)
  ---------------------------------------------------
  free  energy   TOTEN  =       -67.78893082 eV
  energy  without entropy=      -67.77858943  energy(sigma->0) =      -67.78376013
 Edisp (eV)   -1.63138
  in kB      -8.90399    -8.90399   -19.93337    -0.00000     0.00000     0.00000
  external pressure =      -12.58 kB  Pullay stress =        0.00 kB
 VOLUME and BASIS-vectors are now :
 -----------------------------------------------------------------------------
  energy-cutoff  :      600.00
  volume of cell :       69.46
      direct lattice vectors                 reciprocal lattice vectors
     0.000000000  0.000000000  4.168434425     0.000000000 -0.000000000  0.239898220
     4.386405456  0.000000000  0.000000000     0.227977101  0.131622641 -0.000000000
    -2.193202728  3.798738556  0.000000000     0.000000000  0.263245281  0.000000000
  length of vectors
     4.168434425  4.386405456  4.386405456     0.239898220  0.263245281  0.263245281

VASP's OUTCAR for GaCu5, relaxed in r2SCAN+D4
  FREE ENERGIE OF THE ION-ELECTRON SYSTEM (eV)
  ---------------------------------------------------
  free  energy   TOTEN  =       -67.38296870 eV
  energy  without entropy=      -67.37244180  energy(sigma->0) =      -67.37770525
  Edisp (eV):   -1.21223
  in kB     -11.39424   -11.39424   -21.37299    -0.00000     0.00000    -0.00000
  external pressure =      -14.72 kB  Pullay stress =        0.00 kB
 VOLUME and BASIS-vectors are now :
 -----------------------------------------------------------------------------
  energy-cutoff  :      600.00
  volume of cell :       70.14
      direct lattice vectors                 reciprocal lattice vectors
     0.000000000  0.000000000  4.181245898     0.000000000 -0.000000000  0.239163164
     4.401141253  0.000000000  0.000000000     0.227213794  0.131181945 -0.000000000
    -2.200570627  3.811500131  0.000000000     0.000000000  0.262363890  0.000000000
  length of vectors
     4.181245898  4.401141253  4.401141253     0.239163164  0.262363890  0.262363890

VASP's OUTCAR for GaCu5, relaxed in r2SCAN+rVV10
  FREE ENERGIE OF THE ION-ELECTRON SYSTEM (eV)
  ---------------------------------------------------
  free  energy   TOTEN  =       -64.19517918 eV
  energy  without entropy=      -64.18457796  energy(sigma->0) =      -64.18987857
  in kB     -11.10647   -11.10647   -19.50031    -0.00000     0.00000     0.00000
  external pressure =      -13.90 kB  Pullay stress =        0.00 kB
 VOLUME and BASIS-vectors are now :
 -----------------------------------------------------------------------------
  energy-cutoff  :      600.00
  volume of cell :       70.29
      direct lattice vectors                 reciprocal lattice vectors
     0.000000000  0.000000000  4.181096927     0.000000000 -0.000000000  0.239171686
     4.405870696  0.000000000  0.000000000     0.226969893  0.131041129 -0.000000000
    -2.202935348  3.815595948  0.000000000    -0.000000000  0.262082258  0.000000000
  length of vectors
     4.181096927  4.405870696  4.405870696     0.239171686  0.262082258  0.262082258

VASP's OUTCAR for GaCu4, relaxed in r2SCAN+D3(BJ)
  FREE ENERGIE OF THE ION-ELECTRON SYSTEM (eV)
  ---------------------------------------------------
  free  energy   TOTEN  =      -226.52892978 eV
  energy  without entropy=     -226.49878725  energy(sigma->0) =     -226.51385851
 Edisp (eV)   -5.34851
  in kB     -25.74067   -17.70972    -8.28707     0.00000     0.00000     0.00000
  external pressure =      -17.25 kB  Pullay stress =        0.00 kB
 VOLUME and BASIS-vectors are now :
 -----------------------------------------------------------------------------
  energy-cutoff  :      600.00
  volume of cell :      234.02
      direct lattice vectors                 reciprocal lattice vectors
     0.000000000 -4.162905408  0.000000000    -0.000000000 -0.240216844 -0.000000000
    -4.453033798  0.000000000  0.000000000    -0.224566003 -0.000000000 -0.000000000
     0.000000000  0.000000000-12.623971834    -0.000000000 -0.000000000 -0.079214372
  length of vectors
     4.162905408  4.453033798 12.623971834     0.240216844  0.224566003  0.079214372

VASP's OUTCAR for GaCu4, relaxed in r2SCAN+D4
  FREE ENERGIE OF THE ION-ELECTRON SYSTEM (eV)
  ---------------------------------------------------
  free  energy   TOTEN  =      -225.26555691 eV
  energy  without entropy=     -225.23797077  energy(sigma->0) =     -225.25176384
  Edisp (eV):   -4.03145
  in kB     -22.03495   -22.06922   -22.15697     0.00000     0.00000     0.00000
  external pressure =      -22.09 kB  Pullay stress =        0.00 kB
 VOLUME and BASIS-vectors are now :
 -----------------------------------------------------------------------------
  energy-cutoff  :      600.00
  volume of cell :      236.41
      direct lattice vectors                 reciprocal lattice vectors
     0.000000000 -4.177273533  0.000000000    -0.000000000 -0.239390596 -0.000000000
    -4.420949827  0.000000000  0.000000000    -0.226195736 -0.000000000 -0.000000000
     0.000000000  0.000000000-12.801195291    -0.000000000 -0.000000000 -0.078117705
  length of vectors
     4.177273533  4.420949827 12.801195291     0.239390596  0.226195736  0.078117705

VASP's OUTCAR for GaCu4, relaxed in r2SCAN+rVV10
  FREE ENERGIE OF THE ION-ELECTRON SYSTEM (eV)
  ---------------------------------------------------
  free  energy   TOTEN  =      -214.55566345 eV
  energy  without entropy=     -214.52797869  energy(sigma->0) =     -214.54182107
  in kB     -26.81435   -26.63146   -26.79737    -0.00000     0.00000     0.00000
  external pressure =      -26.75 kB  Pullay stress =        0.00 kB
 VOLUME and BASIS-vectors are now :
 -----------------------------------------------------------------------------
  energy-cutoff  :      600.00
  volume of cell :      236.80
      direct lattice vectors                 reciprocal lattice vectors
     0.000000000 -4.179151943  0.000000000    -0.000000000 -0.239282997 -0.000000000
    -4.423947699  0.000000000  0.000000000    -0.226042455 -0.000000000 -0.000000000
     0.000000000  0.000000000-12.808323581    -0.000000000 -0.000000000 -0.078074230
  length of vectors
     4.179151943  4.423947699 12.808323581     0.239282997  0.226042455  0.078074230

VASP's OUTCAR for GaBr3 gas, relaxed in r2SCAN+D3(BJ)
  FREE ENERGIE OF THE ION-ELECTRON SYSTEM (eV)
  ---------------------------------------------------
  free  energy   TOTEN  =       -54.42268421 eV
  energy  without entropy=      -54.42268421  energy(sigma->0) =      -54.42268421
 Edisp (eV)   -0.04237
  in kB      -0.04835    -0.03778    -0.04996     0.00028    -0.00005     0.00036
  external pressure =       -0.05 kB  Pullay stress =        0.00 kB
 VOLUME and BASIS-vectors are now :
 -----------------------------------------------------------------------------
  energy-cutoff  :      600.00
  volume of cell :     2986.45
      direct lattice vectors                 reciprocal lattice vectors
    14.055650000  0.000000000  0.000000000     0.071145767 -0.000000000 -0.000000000
     0.000000000 14.201940000  0.000000000     0.000000000  0.070412915 -0.000000000
     0.000000000  0.000000000 14.960850000     0.000000000 -0.000000000  0.066841122
  length of vectors
    14.055650000 14.201940000 14.960850000     0.071145767  0.070412915  0.066841122

VASP's OUTCAR for GaBr3 gas, relaxed in r2SCAN+D4
  FREE ENERGIE OF THE ION-ELECTRON SYSTEM (eV)
  ---------------------------------------------------
  free  energy   TOTEN  =       -54.41906731 eV
  energy  without entropy=      -54.41906731  energy(sigma->0) =      -54.41906731
  Edisp (eV):   -0.03875
  in kB      -0.04838    -0.03789    -0.05005     0.00032    -0.00009     0.00041
  external pressure =       -0.05 kB  Pullay stress =        0.00 kB
 VOLUME and BASIS-vectors are now :
 -----------------------------------------------------------------------------
  energy-cutoff  :      600.00
  volume of cell :     2986.45
      direct lattice vectors                 reciprocal lattice vectors
    14.055650000  0.000000000  0.000000000     0.071145767 -0.000000000 -0.000000000
     0.000000000 14.201940000  0.000000000     0.000000000  0.070412915 -0.000000000
     0.000000000  0.000000000 14.960850000     0.000000000 -0.000000000  0.066841122
  length of vectors
    14.055650000 14.201940000 14.960850000     0.071145767  0.070412915  0.066841122

VASP's OUTCAR for GaBr3 gas, relaxed in r2SCAN+rVV10
  FREE ENERGIE OF THE ION-ELECTRON SYSTEM (eV)
  ---------------------------------------------------
  free  energy   TOTEN  =       -52.82832162 eV
  energy  without entropy=      -52.82832162  energy(sigma->0) =      -52.82832162
  in kB      -0.04695    -0.03604    -0.04638     0.00202    -0.00148     0.00315
  external pressure =       -0.04 kB  Pullay stress =        0.00 kB
 VOLUME and BASIS-vectors are now :
 -----------------------------------------------------------------------------
  energy-cutoff  :      600.00
  volume of cell :     2986.45
      direct lattice vectors                 reciprocal lattice vectors
    14.055650000  0.000000000  0.000000000     0.071145767 -0.000000000 -0.000000000
     0.000000000 14.201940000  0.000000000     0.000000000  0.070412915 -0.000000000
     0.000000000  0.000000000 14.960850000     0.000000000 -0.000000000  0.066841122
  length of vectors
    14.055650000 14.201940000 14.960850000     0.071145767  0.070412915  0.066841122
